# A search for the first reaction for F3-15: ZnFeNiI6

Its self-consistent runs, the preliminary ones and those for corrections included. Energies and band edges depend on the cutoff and k-points, and different programs and functionals share no zero
| Program | Functional | Cutoff (eV) | Cell | Å³/atom | k-points | Energy (eV) | Pressure (GPa) | Largest force (eV/Å) |
| --- | --- | --- | --- | --- | --- | --- | --- | --- |
| VASP | r2scan+rvv10 (spin) | 500 | Fe2I4 | 43.465 | 6 | −129.61739 |  | 0.1242 |
| VASP | r2scan+rvv10 (spin) | 600 | Fe2I4 | 36.741 | 6 | −129.87530 | −0.025 | 0.0017 |
| VASP | r2scan+rvv10 (spin) | 600 | Fe2I4 | 36.615 | 6 | −129.87542 | 0.017 | 0.0024 |
| VASP | r2scan+rvv10 | 500 | Fe2I4 | 36.615 | 8 | −125.09241 |  | 1.5172 |
| VASP | r2scan+rvv10 (spin) | 500 | Fe2I4 | 36.615 | 8 | −129.78025 |  | 0.0238 |
| VASP | r2scan+rvv10 (spin) | 500 | Fe2I4 | 36.615 | 8 | −129.34293 |  | 0.2015 |
| VASP | r2scan+rvv10 (spin) | 500 | Fe4I8 | 36.615 | 8 | −259.59832 |  | 0.0259 |
| VASP | r2scan+rvv10 (spin) | 500 | Fe2I4 | 36.615 | 12 | −129.78137 |  | 0.0242 |
| VASP | r2scan+rvv10 (spin) | 500 | Fe4I8 | 36.615 | 10 | −258.79277 |  | 0.6674 |
| VASP | r2scan+rvv10 (spin) | 500 | Fe2I4 | 36.615 | 11 | −129.77487 |  | 0.0197 |
| VASP | r2scan+rvv10 (spin) | 500 | Fe4I8 | 36.615 | 6 | −259.57668 |  | 0.0182 |
| VASP | r2scan+rvv10 (spin) | 500 | Fe2I4 | 36.615 | 8 | −129.77435 |  | 0.0204 |
| VASP | r2scan+rvv10 (spin) | 600 | Fe4I8 | 36.615 | 21 | −259.84224 | −0.107 | 0.0173 |
| VASP | r2scan+rvv10 (spin) | 500 | Fe2I4 | 43.465 | 15 | −129.62694 |  | 0.1186 |
| VASP | r2scan+rvv10 (spin) | 500 | Fe2I4 | 43.465 | 15 | −129.21997 |  | 0.0647 |
| VASP | r2scan+rvv10 (spin) | 500 | Fe4I8 | 43.465 | 18 | −258.47339 |  | 0.6695 |
| VASP | r2scan+rvv10 (spin) | 500 | Fe2I4 | 43.465 | 17 | −129.62748 |  | 0.1183 |
| VASP | r2scan+rvv10 (spin) | 500 | Ni1I2 | 31.645 | 10 | −62.00723 |  | 0.0360 |
| VASP | r2scan+rvv10 (spin) | 600 | Ni1I2 | 30.283 | 8 | −62.02016 | −0.007 | 0.0027 |
| VASP | r2scan+rvv10 (spin) | 600 | Ni1I2 | 29.534 | 10 | −62.05691 | 0.017 | 0.0041 |
| VASP | r2scan+rvv10 (spin) | 600 | Ni1I2 | 29.534 | 35 | −62.05721 | 0.094 | 0.0042 |
| VASP | r2scan+rvv10 | 500 | Ni1I2 | 29.534 | 16 | −61.14193 |  | 0.2919 |
| VASP | r2scan+rvv10 (spin) | 500 | Ni1I2 | 29.534 | 16 | −62.02269 |  | 0.0076 |
| VASP | r2scan+rvv10 (spin) | 500 | Ni2I4 | 29.534 | 20 | −123.99535 |  | 0.0315 |
| VASP | r2scan+rvv10 (spin) | 500 | Ni2I4 | 29.534 | 10 | −124.07181 |  | 0.0056 |
| VASP | r2scan+rvv10 (spin) | 500 | Ni1I2 | 29.534 | 20 | −62.02519 |  | 0.0069 |
| VASP | r2scan+rvv10 (spin) | 500 | Ni2I4 | 29.534 | 21 | −124.01363 |  | 0.0403 |
| VASP | r2scan+rvv10 (spin) | 600 | Ni2I4 | 29.534 | 20 | −124.13534 | 0.014 | 0.0090 |
| VASP | r2scan+rvv10 (spin) | 500 | Zn16I32 | 40.875 | 3 | −946.56998 |  | 0.0246 |
| VASP | r2scan+rvv10 | 600 | Zn16I32 | 37.110 | 3 | −947.02758 | 0.010 | 0.0021 |
| VASP | r2scan+rvv10 | 600 | Zn16I32 | 37.110 | 5 | −947.13273 | −0.061 | 0.0105 |
| VASP | r2scan+rvv10 (spin) | 500 | Ga1As1 | 22.824 | 10 | −26.09671 |  | 0.0000 |
| VASP | r2scan+rvv10 | 600 | Ga1As1 | 22.539 | 10 | −26.10162 | 0.023 | 0.0000 |
| VASP | r2scan+rvv10 | 600 | Ga1As1 | 22.539 | 22 | −26.15671 | −0.067 | 0.0000 |
| VASP | r2scan+rvv10 (spin) | 500 | Ga2As2 | 22.819 | 10 | −52.19203 |  | 0.0475 |
| VASP | r2scan+rvv10 | 600 | Ga2As2 | 22.532 | 10 | −52.20165 | −0.036 | 0.0053 |
| VASP | r2scan+rvv10 | 600 | Ga2As2 | 22.532 | 30 | −52.26411 | −0.039 | 0.0019 |
| VASP | r2scan+rvv10 (spin) | 500 | Ga8As8 | 21.123 | 4 | −206.73800 |  | 0.0696 |
| VASP | r2scan+rvv10 | 600 | Ga8As8 | 20.808 | 4 | −206.79068 | −0.033 | 0.0114 |
| VASP | r2scan+rvv10 | 600 | Ga8As8 | 20.808 | 15 | −206.88323 | −0.048 | 0.0315 |
| VASP | r2scan+rvv10 (spin) | 500 | Ni6As4 | 13.216 | 11 | −134.22283 |  | 0.1609 |
| VASP | r2scan+rvv10 | 600 | Ni6As4 | 13.033 | 17 | −134.37557 | 0.038 | 0.0052 |
| VASP | r2scan+rvv10 (spin) | 500 | Ni6As4 | 13.033 | 48 | −134.16307 |  | 0.0488 |
| VASP | r2scan+rvv10 | 500 | Ni6As4 | 13.033 | 48 | −134.16307 |  | 0.0504 |
| VASP | r2scan+rvv10 | 600 | Ni6As4 | 13.033 | 77 | −134.35838 | 0.095 | 0.0655 |
| VASP | r2scan+rvv10 (spin) | 500 | Ga4I12 | 43.405 | 6 | −344.58291 |  | 0.0959 |
| VASP | r2scan+rvv10 | 600 | Ga4I12 | 40.584 | 4 | −344.68921 | −0.004 | 0.0110 |
| VASP | r2scan+rvv10 | 600 | Ga4I12 | 40.584 | 14 | −344.69141 | −0.038 | 0.0115 |
| VASP | r2scan+rvv10 (spin) | 500 | Ni2As2 | 14.099 | 15 | −54.57343 |  | 0.0000 |
| VASP | r2scan+rvv10 | 600 | Ni2As2 | 13.915 | 21 | −54.63333 | 0.048 | 0.0000 |
| VASP | r2scan+rvv10 (spin) | 500 | Ni2As2 | 13.915 | 48 | −54.56948 |  | 0.0000 |
| VASP | r2scan+rvv10 | 500 | Ni2As2 | 13.915 | 48 | −54.56948 |  | 0.0000 |
| VASP | r2scan+rvv10 | 600 | Ni2As2 | 13.915 | 162 | −54.63658 | 0.157 | 0.0000 |
| VASP | r2scan+rvv10 (spin) | 500 | Fe1Ni3 | 10.813 | 10 | −52.76735 |  | 0.0000 |
| VASP | r2scan+rvv10 (spin) | 600 | Fe1Ni3 | 10.695 | 19 | −52.90986 | 0.024 | 0.0000 |
| VASP | r2scan+rvv10 | 500 | Fe1Ni3 | 10.695 | 35 | −50.69726 |  | 0.0000 |
| VASP | r2scan+rvv10 (spin) | 500 | Fe1Ni3 | 10.695 | 35 | −52.76641 |  | 0.0000 |
| VASP | r2scan+rvv10 (spin) | 500 | Fe2Ni6 | 10.695 | 20 | −104.38505 |  | 0.0000 |
| VASP | r2scan+rvv10 (spin) | 500 | Fe1Ni3 | 10.695 | 40 | −52.76762 |  | 0.0000 |
| VASP | r2scan+rvv10 (spin) | 500 | Fe2Ni6 | 10.695 | 56 | −104.63526 |  | 0.0000 |
| VASP | r2scan+rvv10 (spin) | 500 | Fe1Ni3 | 10.695 | 44 | −52.76499 |  | 0.0000 |
| VASP | r2scan+rvv10 (spin) | 500 | Fe2Ni6 | 10.695 | 58 | −104.51468 |  | 0.0000 |
| VASP | r2scan+rvv10 (spin) | 600 | Fe1Ni3 | 10.695 | 110 | −52.90648 | 0.430 | 0.0000 |
| VASP | r2scan+rvv10 (spin) | 500 | Fe1Ga1I6 | 51.114 | 7 | −175.14545 |  | 0.1483 |
| VASP | r2scan+rvv10 (spin) | 600 | Fe1Ga1I6 | 43.339 | 6 | −175.38234 | 0.005 | 0.0064 |
| VASP | r2scan+rvv10 (spin) | 600 | Fe1Ga1I6 | 43.412 | 6 | −175.38213 | 0.001 | 0.0016 |
| VASP | r2scan+rvv10 | 500 | Fe1Ga1I6 | 43.412 | 7 | −172.77282 |  | 0.9975 |
| VASP | r2scan+rvv10 (spin) | 500 | Fe1Ga1I6 | 43.412 | 7 | −175.32442 |  | 0.0221 |
| VASP | r2scan+rvv10 (spin) | 500 | Fe2Ga2I12 | 43.412 | 4 | −350.67844 |  | 0.0374 |
| VASP | r2scan+rvv10 (spin) | 500 | Fe1Ga1I6 | 43.412 | 8 | −175.32356 |  | 0.0264 |
| VASP | r2scan+rvv10 (spin) | 500 | Fe2Ga2I12 | 43.412 | 4 | −350.66702 |  | 0.0305 |
| VASP | r2scan+rvv10 (spin) | 500 | Fe1Ga1I6 | 43.412 | 8 | −175.32366 |  | 0.0259 |
| VASP | r2scan+rvv10 (spin) | 600 | Fe2Ga2I12 | 43.412 | 12 | −350.82996 | −0.052 | 0.0316 |
| VASP | r2scan+rvv10 (spin) | 500 | Fe1Ga1I6 | 51.114 | 16 | −175.14577 |  | 0.1476 |
| VASP | r2scan+rvv10 (spin) | 500 | Fe2Ga2I12 | 51.114 | 11 | −350.30397 |  | 0.1415 |
| VASP | r2scan+rvv10 (spin) | 500 | Fe1Ga1I6 | 51.114 | 18 | −175.14596 |  | 0.1473 |
| VASP | r2scan+rvv10 (spin) | 500 | Ni6As3 | 12.219 | 12 | −119.10740 |  | 0.0295 |
| VASP | r2scan+rvv10 | 600 | Ni6As3 | 12.080 | 16 | −119.30182 | 0.016 | 0.0031 |
| VASP | r2scan+rvv10 (spin) | 500 | Ni6As3 | 12.080 | 30 | −119.08864 |  | 0.0790 |
| VASP | r2scan+rvv10 | 500 | Ni6As3 | 12.080 | 30 | −119.08865 |  | 0.0798 |
| VASP | r2scan+rvv10 | 600 | Ni6As3 | 12.080 | 56 | −119.28881 | 0.076 | 0.0390 |
| VASP | r2scan+rvv10 (spin) | 500 | Ni1I2 | 30.464 | 12 | −62.01388 |  | 0.0342 |
| VASP | r2scan+rvv10 (spin) | 600 | Ni1I2 | 29.990 | 7 | −62.04809 | 0.001 | 0.0044 |
| VASP | r2scan+rvv10 | 500 | Ni1I2 | 29.990 | 12 | −61.15229 |  | 0.3472 |
| VASP | r2scan+rvv10 (spin) | 500 | Ni1I2 | 29.990 | 12 | −62.01650 |  | 0.0013 |
| VASP | r2scan+rvv10 (spin) | 500 | Ni2I4 | 29.990 | 13 | −123.99461 |  | 0.0367 |
| VASP | r2scan+rvv10 (spin) | 500 | Ni1I2 | 29.990 | 14 | −62.02180 |  | 0.0001 |
| VASP | r2scan+rvv10 (spin) | 500 | Ni2I4 | 29.990 | 7 | −124.05847 |  | 0.0094 |
| VASP | r2scan+rvv10 (spin) | 500 | Ni2I4 | 29.990 | 16 | −123.99955 |  | 0.0408 |
| VASP | r2scan+rvv10 (spin) | 600 | Ni2I4 | 29.990 | 19 | −124.12655 | −0.175 | 0.0134 |
